# A search for the first reaction for S1: CsZnCuF4

Its self-consistent runs, the preliminary ones and those for corrections included. Energies and band edges depend on the cutoff and k-points, and different programs and functionals share no zero
| Program | Functional | Cutoff (eV) | Cell | Å³/atom | k-points | Energy (eV) | Pressure (GPa) | Largest force (eV/Å) |
| --- | --- | --- | --- | --- | --- | --- | --- | --- |
| VASP | r2scan+rvv10 (spin) | 500 | Zn2F4 | 11.515 | 15 | −43.90478 |  | 0.0088 |
| VASP | r2scan+rvv10 | 600 | Zn2F4 | 11.451 | 12 | −43.88317 | −0.113 | 0.0015 |
| VASP | r2scan+rvv10 | 600 | Zn2F4 | 11.451 | 42 | −43.88317 | −0.103 | 0.0016 |
| VASP | r2scan+rvv10 (spin) | 500 | Cs2Cu2F6 | 16.271 | 6 | −114.24222 |  | 0.2403 |
| VASP | r2scan+rvv10 (spin) | 600 | Cs2Cu2F6 | 15.713 | 6 | −114.24158 | 0.119 | 0.0322 |
| VASP | r2scan+rvv10 (spin) | 600 | Cs2Cu2F6 | 15.713 | 21 | −114.24237 | 0.111 | 0.0344 |
| VASP | r2scan+rvv10 | 500 | Cs2Cu2F6 | 15.713 | 12 | −113.78555 |  | 0.1536 |
| VASP | r2scan+rvv10 (spin) | 500 | Cs2Cu2F6 | 15.713 | 12 | −114.27280 |  | 0.0201 |
| VASP | r2scan+rvv10 (spin) | 500 | Cs2Cu2F6 | 15.713 | 12 | −114.39454 |  | 0.0826 |
| VASP | r2scan+rvv10 (spin) | 500 | Cs4Cu4F12 | 15.713 | 10 | −228.82531 |  | 0.0356 |
| VASP | r2scan+rvv10 (spin) | 500 | Cs2Cu2F6 | 15.713 | 13 | −114.27489 |  | 0.0209 |
| VASP | r2scan+rvv10 (spin) | 500 | Cs4Cu4F12 | 15.713 | 10 | −228.54831 |  | 0.0244 |
| VASP | r2scan+rvv10 (spin) | 600 | Cs4Cu4F12 | 15.713 | 15 | −228.75810 | −0.278 | 0.0448 |
| VASP | r2scan+rvv10 (spin) | 500 | Cs3Zn3F9 | 16.471 | 5 | −172.07350 |  | 0.0624 |
| VASP | r2scan+rvv10 | 600 | Cs3Zn3F9 | 16.168 | 4 | −172.04168 | 0.020 | 0.0035 |
| VASP | r2scan+rvv10 | 600 | Cs3Zn3F9 | 16.168 | 16 | −172.04210 | 0.020 | 0.0046 |
| VASP | r2scan+rvv10 (spin) | 500 | Cu2O2 | 10.677 | 42 | −35.73753 |  | 0.0055 |
| VASP | r2scan+rvv10 (spin) | 600 | Cu2O2 | 10.638 | 57 | −35.72753 | −0.049 | 0.0028 |
| VASP | r2scan+rvv10 | 500 | Cu2O2 | 10.638 | 86 | −35.61277 |  | 0.0047 |
| VASP | r2scan+rvv10 (spin) | 500 | Cu2O2 | 10.638 | 86 | −35.73979 |  | 0.0046 |
| VASP | r2scan+rvv10 (spin) | 500 | Cu2O2 | 10.638 | 86 | −35.78829 |  | 0.0045 |
| VASP | r2scan+rvv10 (spin) | 500 | Cu4O4 | 10.638 | 48 | −71.57899 |  | 0.0021 |
| VASP | r2scan+rvv10 (spin) | 500 | Cu4O4 | 10.638 | 48 | −71.57279 |  | 0.0023 |
| VASP | r2scan+rvv10 (spin) | 500 | Cu4O4 | 10.638 | 50 | −71.60525 |  | 0.1669 |
| VASP | r2scan+rvv10 (spin) | 500 | Cu2O2 | 10.638 | 95 | −35.73916 |  | 0.0037 |
| VASP | r2scan+rvv10 (spin) | 500 | Cu8O8 | 10.638 | 24 | −143.19532 |  | 0.0030 |
| VASP | r2scan+rvv10 (spin) | 500 | Cu4O4 | 10.638 | 44 | −71.63943 |  | 0.0031 |
| VASP | r2scan+rvv10 (spin) | 500 | Cu2O2 | 10.638 | 88 | −35.73871 |  | 0.0046 |
| VASP | r2scan+rvv10 (spin) | 600 | Cu4O4 | 10.656 | 21 | −71.61366 | 0.122 | 0.0061 |
| VASP | r2scan+rvv10 | 600 | Cu2O2 | 10.624 | 57 | −35.60777 | −0.078 | 0.0116 |
| VASP | r2scan+rvv10 (spin) | 600 | Cu4O4 | 10.656 | 58 | −71.61335 | −0.025 | 0.0073 |
| VASP | r2scan+rvv10 | 600 | Cu2O2 | 10.624 | 728 | −35.60752 | −0.036 | 0.0120 |
| VASP | r2scan+rvv10 (spin) | 500 | Cs2Cu2F6 | 16.283 | 9 | −114.23135 |  | 0.2555 |
| VASP | r2scan+rvv10 (spin) | 600 | Cs2Cu2F6 | 15.704 | 9 | −114.23947 | 0.034 | 0.0020 |
| VASP | r2scan+rvv10 (spin) | 600 | Cs2Cu2F6 | 15.704 | 24 | −114.23816 | −0.041 | 0.0056 |
| VASP | r2scan+rvv10 | 500 | Cs2Cu2F6 | 15.704 | 12 | −113.77280 |  | 0.1899 |
| VASP | r2scan+rvv10 (spin) | 500 | Cs2Cu2F6 | 15.704 | 12 | −114.27097 |  | 0.0142 |
| VASP | r2scan+rvv10 (spin) | 500 | Cs2Cu2F6 | 15.704 | 12 | −114.26335 |  | 0.0071 |
| VASP | r2scan+rvv10 (spin) | 500 | Cs4Cu4F12 | 15.704 | 9 | −228.78157 |  | 0.0871 |
| VASP | r2scan+rvv10 (spin) | 500 | Cs2Cu2F6 | 15.704 | 15 | −114.27046 |  | 0.0134 |
| VASP | r2scan+rvv10 (spin) | 500 | Cs4Cu4F12 | 15.704 | 9 | −228.80623 |  | 0.0600 |
| VASP | r2scan+rvv10 (spin) | 500 | Cs4Cu4F12 | 15.704 | 14 | −228.53860 |  | 0.0371 |
| VASP | r2scan+rvv10 (spin) | 500 | Cs2Cu2F6 | 15.704 | 16 | −114.27110 |  | 0.0136 |
| VASP | r2scan+rvv10 (spin) | 600 | Cs4Cu4F12 | 15.704 | 15 | −228.73954 | −0.358 | 0.0696 |
| VASP | r2scan+rvv10 (spin) | 500 | Cs4Cu4F12 | 16.403 | 10 | −228.43277 |  | 0.3231 |
| VASP | r2scan+rvv10 (spin) | 600 | Cs4Cu4F12 | 15.712 | 10 | −228.48145 | −0.014 | 0.0178 |
| VASP | r2scan+rvv10 (spin) | 600 | Cs4Cu4F12 | 15.712 | 36 | −228.48143 | 0.008 | 0.0242 |
| VASP | r2scan+rvv10 | 500 | Cs4Cu4F12 | 15.712 | 19 | −227.57318 |  | 0.1972 |
| VASP | r2scan+rvv10 (spin) | 500 | Cs4Cu4F12 | 15.712 | 19 | −228.55398 |  | 0.0212 |
| VASP | r2scan+rvv10 (spin) | 500 | Cs4Cu4F12 | 15.712 | 19 | −228.79512 |  | 0.1078 |
| VASP | r2scan+rvv10 (spin) | 500 | Cs4Cu4F12 | 15.712 | 19 | −228.81162 |  | 0.0964 |
| VASP | r2scan+rvv10 (spin) | 500 | Cs8Cu8F24 | 15.712 | 12 | −457.65124 |  | 0.0890 |
| VASP | r2scan+rvv10 (spin) | 500 | Cs4Cu4F12 | 15.712 | 20 | −228.55673 |  | 0.0211 |
| VASP | r2scan+rvv10 (spin) | 500 | Cs8Cu8F24 | 15.712 | 12 | −457.61815 |  | 0.1002 |
| VASP | r2scan+rvv10 (spin) | 600 | Cs4Cu4F12 | 15.806 | 7 | −228.75003 | 0.074 | 0.0132 |
| VASP | r2scan+rvv10 (spin) | 600 | Cs8Cu8F24 | 15.755 | 6 | −457.52625 | 0.065 | 0.0138 |
